# Phonons of S817 in DFT: MgCu2Se3O8

Calculated with VASP (r²SCAN+rVV10) and phonopy.

## The displacements

| Run | Atom | Displacement (Å) | Energy above the undisplaced cell (meV) | Restoring force over displacement (eV/Å²) | Electronic steps |
| --- | --- | --- | --- | --- | --- |
| 1 | O 1 | 0.0042 −0.0097 0.0170 | 1.74 | 8.538 | 24 |
| 2 | O 1 | 0.0076 −0.0073 −0.0170 | 2.72 | 14.110 | 24 |
| 3 | O 1 | 0.0141 0.0142 −0.0001 | 3.47 | 16.790 | 24 |
| 4 | O 3 | 0.0042 −0.0097 0.0170 | 1.73 | 9.049 | 24 |
| 5 | O 3 | 0.0076 −0.0073 −0.0170 | 1.72 | 8.454 | 24 |
| 6 | O 3 | 0.0141 0.0142 −0.0001 | 5.42 | 25.808 | 24 |
| 7 | O 5 | 0.0042 −0.0097 0.0170 | 5.70 | 26.900 | 24 |
| 8 | O 5 | 0.0076 −0.0073 −0.0170 | 0.81 | 4.264 | 24 |
| 9 | O 5 | 0.0141 0.0142 −0.0001 | 1.55 | 7.707 | 24 |
| 10 | O 7 | 0.0042 −0.0097 0.0170 | 1.27 | 6.810 | 24 |
| 11 | O 7 | 0.0076 −0.0073 −0.0170 | 3.07 | 15.259 | 23 |
| 12 | O 7 | 0.0141 0.0142 −0.0001 | 4.64 | 23.897 | 24 |
| 13 | O 9 | 0.0042 −0.0097 0.0170 | 2.45 | 11.912 | 24 |
| 14 | O 9 | 0.0076 −0.0073 −0.0170 | 3.20 | 15.641 | 24 |
| 15 | O 9 | 0.0141 0.0142 −0.0001 | 1.21 | 6.632 | 24 |
| 16 | O 11 | 0.0042 −0.0097 0.0170 | 1.90 | 9.797 | 24 |
| 17 | O 11 | 0.0076 −0.0073 −0.0170 | 1.43 | 7.785 | 24 |
| 18 | O 11 | 0.0141 0.0142 −0.0001 | 5.59 | 27.922 | 24 |
| 19 | O 13 | 0.0042 −0.0097 0.0170 | 5.41 | 25.528 | 24 |
| 20 | O 13 | 0.0076 −0.0073 −0.0170 | 1.07 | 5.277 | 24 |
| 21 | O 13 | 0.0141 0.0142 −0.0001 | 2.81 | 14.458 | 24 |
| 22 | O 15 | 0.0042 −0.0097 0.0170 | 3.11 | 15.777 | 23 |
| 23 | O 15 | 0.0076 −0.0073 −0.0170 | 3.71 | 17.327 | 24 |
| 24 | O 15 | 0.0141 0.0142 −0.0001 | 3.08 | 15.858 | 24 |
| 25 | Mg 17 | 0.0042 −0.0097 0.0170 | 1.92 | 9.374 | 23 |
| 26 | Mg 17 | 0.0076 −0.0073 −0.0170 | 2.18 | 10.964 | 24 |
| 27 | Mg 17 | 0.0141 0.0142 −0.0001 | 2.03 | 10.308 | 24 |
| 28 | Cu 19 | 0.0042 −0.0097 0.0170 | 3.54 | 18.415 | 24 |
| 29 | Cu 19 | 0.0076 −0.0073 −0.0170 | 2.42 | 12.603 | 24 |
| 30 | Cu 19 | 0.0141 0.0142 −0.0001 | 3.16 | 16.118 | 24 |
| 31 | Cu 21 | 0.0042 −0.0097 0.0170 | 1.97 | 10.005 | 24 |
| 32 | Cu 21 | 0.0076 −0.0073 −0.0170 | 2.29 | 11.623 | 24 |
| 33 | Cu 21 | 0.0141 0.0142 −0.0001 | 3.55 | 17.678 | 24 |
| 34 | Se 23 | 0.0042 −0.0097 0.0170 | 7.30 | 37.282 | 24 |
| 35 | Se 23 | 0.0076 −0.0073 −0.0170 | 4.83 | 25.364 | 24 |
| 36 | Se 23 | 0.0141 0.0142 −0.0001 | 7.14 | 36.611 | 24 |
| 37 | Se 25 | 0.0042 −0.0097 0.0170 | 7.69 | 39.430 | 24 |
| 38 | Se 25 | 0.0076 −0.0073 −0.0170 | 6.43 | 31.589 | 24 |
| 39 | Se 25 | 0.0141 0.0142 −0.0001 | 6.44 | 32.055 | 24 |
| 40 | Se 27 | 0.0042 −0.0097 0.0170 | 2.32 | 11.573 | 24 |
| 41 | Se 27 | 0.0076 −0.0073 −0.0170 | 3.48 | 16.512 | 24 |
| 42 | Se 27 | 0.0141 0.0142 −0.0001 | 5.73 | 27.736 | 23 |
| 43 | O 1 | −0.0042 0.0097 −0.0170 | 1.71 | 8.709 | 24 |
| 44 | O 1 | −0.0076 0.0073 0.0170 | 2.86 | 13.753 | 24 |
| 45 | O 1 | −0.0141 −0.0142 0.0001 | 3.36 | 17.335 | 24 |
| 46 | O 3 | −0.0042 0.0097 −0.0170 | 1.96 | 9.413 | 24 |
| 47 | O 3 | −0.0076 0.0073 0.0170 | 1.59 | 8.074 | 24 |
| 48 | O 3 | −0.0141 −0.0142 0.0001 | 5.40 | 28.326 | 24 |
| 49 | O 5 | −0.0042 0.0097 −0.0170 | 5.49 | 29.109 | 24 |
| 50 | O 5 | −0.0076 0.0073 0.0170 | 0.91 | 4.359 | 24 |
| 51 | O 5 | −0.0141 −0.0142 0.0001 | 1.49 | 7.525 | 24 |
| 52 | O 7 | −0.0042 0.0097 −0.0170 | 1.41 | 6.696 | 23 |
| 53 | O 7 | −0.0076 0.0073 0.0170 | 3.06 | 15.436 | 24 |
| 54 | O 7 | −0.0141 −0.0142 0.0001 | 4.73 | 22.987 | 24 |
| 55 | O 9 | −0.0042 0.0097 −0.0170 | 2.24 | 11.532 | 24 |
| 56 | O 9 | −0.0076 0.0073 0.0170 | 3.08 | 15.780 | 24 |
| 57 | O 9 | −0.0141 −0.0142 0.0001 | 1.38 | 6.574 | 24 |
| 58 | O 11 | −0.0042 0.0097 −0.0170 | 2.05 | 9.951 | 24 |
| 59 | O 11 | −0.0076 0.0073 0.0170 | 1.76 | 8.128 | 24 |
| 60 | O 11 | −0.0141 −0.0142 0.0001 | 5.06 | 25.386 | 23 |
| 61 | O 13 | −0.0042 0.0097 −0.0170 | 5.25 | 27.780 | 24 |
| 62 | O 13 | −0.0076 0.0073 0.0170 | 1.00 | 5.101 | 24 |
| 63 | O 13 | −0.0141 −0.0142 0.0001 | 2.99 | 14.487 | 24 |
| 64 | O 15 | −0.0042 0.0097 −0.0170 | 3.12 | 15.339 | 23 |
| 65 | O 15 | −0.0076 0.0073 0.0170 | 3.54 | 18.933 | 23 |
| 66 | O 15 | −0.0141 −0.0142 0.0001 | 3.11 | 15.084 | 24 |
| 67 | Mg 17 | −0.0042 0.0097 −0.0170 | 1.79 | 9.177 | 24 |
| 68 | Mg 17 | −0.0076 0.0073 0.0170 | 2.19 | 10.858 | 24 |
| 69 | Mg 17 | −0.0141 −0.0142 0.0001 | 2.12 | 10.433 | 24 |
| 70 | Cu 19 | −0.0042 0.0097 −0.0170 | 3.86 | 18.580 | 24 |
| 71 | Cu 19 | −0.0076 0.0073 0.0170 | 2.58 | 12.413 | 24 |
| 72 | Cu 19 | −0.0141 −0.0142 0.0001 | 3.24 | 15.951 | 24 |
| 73 | Cu 21 | −0.0042 0.0097 −0.0170 | 1.99 | 9.763 | 24 |
| 74 | Cu 21 | −0.0076 0.0073 0.0170 | 2.42 | 11.880 | 24 |
| 75 | Cu 21 | −0.0141 −0.0142 0.0001 | 3.58 | 17.994 | 24 |
| 76 | Se 23 | −0.0042 0.0097 −0.0170 | 7.29 | 35.701 | 24 |
| 77 | Se 23 | −0.0076 0.0073 0.0170 | 4.93 | 23.475 | 24 |
| 78 | Se 23 | −0.0141 −0.0142 0.0001 | 6.95 | 33.887 | 24 |
| 79 | Se 25 | −0.0042 0.0097 −0.0170 | 7.53 | 36.751 | 24 |
| 80 | Se 25 | −0.0076 0.0073 0.0170 | 6.39 | 32.495 | 24 |
| 81 | Se 25 | −0.0141 −0.0142 0.0001 | 6.55 | 32.907 | 24 |
| 82 | Se 27 | −0.0042 0.0097 −0.0170 | 2.26 | 11.303 | 24 |
| 83 | Se 27 | −0.0076 0.0073 0.0170 | 3.09 | 16.347 | 24 |
| 84 | Se 27 | −0.0141 −0.0142 0.0001 | 5.95 | 30.743 | 24 |

## The run that the report quotes

```
DAV:  18    -0.257641136294E+03   -0.11060E-03   -0.31528E-04  6032   0.189E-01    0.569E-02
DAV:  19    -0.257641233223E+03   -0.96929E-04   -0.19162E-04  7504   0.829E-02    0.289E-02
DAV:  20    -0.257641263161E+03   -0.29938E-04   -0.34566E-05  6704   0.500E-02    0.187E-02
DAV:  21    -0.257641277465E+03   -0.14305E-04   -0.12653E-05  6664   0.328E-02    0.107E-02
DAV:  22    -0.257641284335E+03   -0.68694E-05   -0.45062E-06  5440   0.149E-02    0.662E-03
DAV:  23    -0.257641286646E+03   -0.23114E-05   -0.16517E-06  3464   0.120E-02    0.339E-03
DAV:  24    -0.257641286613E+03    0.32795E-07   -0.85103E-07  3960   0.665E-03
   1 F= -.25764129E+03 E0= -.25764129E+03  d E =-.104376E-23  mag=     0.0000
```

```
  FREE ENERGIE OF THE ION-ELECTRON SYSTEM (eV)
  ---------------------------------------------------
  free  energy   TOTEN  =      -257.64128661 eV

  energy  without entropy=     -257.64128661  energy(sigma->0) =     -257.64128661
 POSITION                                       TOTAL-FORCE (eV/Angst)
 -----------------------------------------------------------------------------------
      6.36145      0.77764     -1.45004        -0.001570     -0.006470     -0.003452
      2.57116     -2.80325      4.86410         0.018699     -0.091232      0.026607
      4.72622      2.93947      0.46845        -0.005787     -0.008660      0.004384
      3.77836     -3.35976      0.46837        -0.010366      0.000250     -0.002419
      2.16543     -1.52444     -0.69869         0.338122     -0.169505      0.438155
      7.49229     -1.51770     -0.74038        -0.007748      0.007015     -0.011362
      5.85074      4.85725     -1.10323        -0.111902     -0.040638      0.154290
      4.90287     -1.44198     -1.10331        -0.007562      0.000427      0.008985
      6.18946      1.88913     -4.10253         0.001637      0.004050      0.000082
      2.39917     -1.69177      2.21161        -0.002131      0.011639     -0.003119
      8.81439      2.11834     -4.11585         0.001021     -0.011188     -0.005832
      5.02410     -1.46255      2.19828         0.000250     -0.009659     -0.004936
      3.62307      0.64260      1.03485        -0.005666      0.000185     -0.008276
      8.94994      0.64934      0.99315        -0.009184      0.018140     -0.011867
      8.90272      1.84714     -1.45237        -0.008441      0.017358      0.005244
      3.57586      1.84040     -1.41068        -0.002156      0.007750      0.005927
      7.49545      2.29499     -5.71161        -0.006123      0.000819      0.003107
      3.70516     -1.28590      0.60252         0.020168     -0.001983      0.022518
      7.52738      1.65077     -2.72224         0.009524     -0.007608     -0.001074
      3.73709     -1.93013      3.59190        -0.006695     -0.038477      0.019037
      4.03595     -3.13360     -1.52798         0.022133     -0.025033     -0.002394
      4.98381      3.16563     -1.52790        -0.003416     -0.015890     -0.003728
      3.23343      2.09095      0.33525         0.004849     -0.000167     -0.006592
      8.56030      2.09770      0.29355         0.022783     -0.030831      0.015489
      1.05548     -0.91128     -1.76093        -0.235426      0.373193     -0.652868
      6.37818     -0.89486     -1.81962         0.004266      0.002919      0.002384
      6.45246     -0.51065      2.37048        -0.008886      0.009031      0.005492
      3.96802     -3.23573     -3.90205        -0.010392      0.004564      0.006219
 -----------------------------------------------------------------------------------
    total drift:                                0.002308      0.000845     -0.000946
```

## Frequencies at the wave vectors that the supercell holds, in THz

(0.500, 0.500, 0.500): 1.00 1.55 2.06 2.30 2.53 3.02 3.23 3.76 3.91 4.40 4.81 5.12 5.21 5.66 5.66 6.42 6.90 7.63 7.69 8.06 8.57 9.48 9.91 10.57 10.80 11.00 11.90 11.98 12.66 12.85 14.06 14.62 15.69 16.49 19.10 20.91 21.47 22.25 22.85 23.68 26.23 27.58

Further known sources of error: the phonons' missing dipole–dipole term.
